# The vibrations under pressure: Hf8GaMo4, polymorph F2

Hf8GaMo4 is treated as an alloy, with no charges.

Settings, polymorph F2 of Hf8GaMo4
Our DFT code, 500 eV, 0 K, no spin or spin–orbit coupling; structure and forces: r²SCAN+rVV10
state that was run: F2-1
occupations: Gaussian smearing of 0.1 eV; no gap in r²SCAN+rVV10 on the 11×4×2 k-mesh
within 0.02 Å the structure has the symmetry C2/m, so a line or a tensor's entry that only P-1 allows may be a remnant of the relaxation
error bars cover: half the difference between squeezing and stretching; never the functional's error or temperature
not calculated: wave vectors other than Γ, pressures beyond these cells'

Modes at Γ under pressure, polymorph F2 of Hf8GaMo4: those with the least and the greatest Grüneisen parameter, and the one of highest frequency (one mode can be several of these)
cm⁻¹   symmetry  cm⁻¹ per GPa  Grüneisen
157.0  Au        2.56 ± 0.05   2.29
218.4  Ag        0.82 ± 0.06   0.53
bulk modulus from these cells: 140.3 GPa
modes that soften by more than their error bar: 0 of 75

Wall time and hardware
Our DFT code, r²SCAN+rVV10, the stress and forces of a strained cell: 26 atoms (P-1 at rest), 12×5×3 k-points, 500 eV, 11 s (median of 12 runs) on one NVIDIA GB200 GPU
Our DFT code, r²SCAN+rVV10, the forces in the squeezed cell: 26 atoms (P-1 at rest), 11×4×2 k-points, 500 eV, 8 s (median of 79 runs) on one NVIDIA GB200 GPU
Our DFT code, r²SCAN+rVV10, the forces in the stretched cell: 26 atoms (P-1 at rest), 11×4×2 k-points, 500 eV, 8 s (median of 79 runs) on one NVIDIA GB200 GPU
